# A shear to the peak of the stress for S15: Y2Ti3Pb3H30

Its self-consistent runs, the preliminary ones and those for corrections included. Energies and band edges depend on the cutoff and k-points, and different programs and functionals share no zero
| Program | Functional | Cutoff (eV) | Cell | Å³/atom | k-points | Energy (eV) | Pressure (GPa) | Largest force (eV/Å) |
| --- | --- | --- | --- | --- | --- | --- | --- | --- |
| Our DFT code | r2scan+rvv10 | 500 | Y2Ti3Pb3H30 | 11.675 | 55 | −51465.07930 | 0.000 | 0.0003 |
| Our DFT code | r2scan+rvv10 | 500 | Y2Ti3Pb3H30 | 11.683 | 109 | −51465.06833 | −0.001 | 0.0012 |
| Our DFT code | r2scan+rvv10 | 500 | Y2Ti3Pb3H30 | 11.683 | 85 | −51465.06749 | −0.011 | 0.0002 |
| Our DFT code | r2scan+rvv10 | 500 | Y2Ti3Pb3H30 | 11.799 | 85 | −51465.05779 | −0.257 | 0.0006 |
| Our DFT code | r2scan+rvv10 | 500 | Y2Ti3Pb3H30 | 11.799 | 85 | −51465.06705 | −0.030 | 0.0001 |
| Our DFT code | r2scan+rvv10 | 500 | Y2Ti3Pb3H30 | 11.799 | 85 | −51465.05710 | −0.247 | 0.0001 |
| Our DFT code | r2scan+rvv10 | 500 | Y2Ti3Pb3H30 | 11.683 | 85 | −51465.06727 | −0.010 | 0.0002 |
| Our DFT code | r2scan+rvv10 | 500 | Y2Ti3Pb3H30 | 11.683 | 85 | −51465.06730 | −0.005 | 0.0001 |
| Our DFT code | r2scan+rvv10 | 500 | Y2Ti3Pb3H30 | 11.680 | 85 | −51465.06753 | −0.000 | 0.0008 |
| Our DFT code | r2scan+rvv10 | 500 | Y2Ti3Pb3H30 | 11.671 | 85 | −51465.03469 | 0.008 | 0.0002 |
| Our DFT code | r2scan+rvv10 | 500 | Y2Ti3Pb3H30 | 11.700 | 85 | −51465.03474 | −0.003 | 0.0005 |
| Our DFT code | r2scan+rvv10 | 500 | Y2Ti3Pb3H30 | 11.728 | 85 | −51464.92195 | 0.018 | 0.0004 |
| Our DFT code | r2scan+rvv10 | 500 | Y2Ti3Pb3H30 | 11.759 | 85 | −51464.92243 | −0.002 | 0.0002 |
| Our DFT code | r2scan+rvv10 | 500 | Y2Ti3Pb3H30 | 11.817 | 85 | −51464.74182 | 0.098 | 0.0002 |
| Our DFT code | r2scan+rvv10 | 500 | Y2Ti3Pb3H30 | 11.902 | 85 | −51464.74338 | 0.004 | 0.0002 |
| Our DFT code | r2scan+rvv10 | 500 | Y2Ti3Pb3H30 | 11.903 | 85 | −51464.74343 | −0.003 | 0.0003 |
| Our DFT code | r2scan+rvv10 | 500 | Y2Ti3Pb3H30 | 12.047 | 85 | −51464.51504 | −0.037 | 0.0009 |
| Our DFT code | r2scan+rvv10 | 500 | Y2Ti3Pb3H30 | 12.074 | 85 | −51464.51426 | −0.002 | 0.0005 |
| Our DFT code | r2scan+rvv10 | 500 | Y2Ti3Pb3H30 | 12.246 | 85 | −51464.24678 | −0.051 | 0.0001 |
| Our DFT code | r2scan+rvv10 | 500 | Y2Ti3Pb3H30 | 12.278 | 85 | −51464.24767 | 0.001 | 0.0001 |
| Our DFT code | r2scan+rvv10 | 500 | Y2Ti3Pb3H30 | 12.272 | 85 | −51464.24830 | 0.001 | 0.0004 |
| Our DFT code | r2scan+rvv10 | 500 | Y2Ti3Pb3H30 | 12.468 | 85 | −51463.93722 | −0.078 | 0.0010 |
| Our DFT code | r2scan+rvv10 | 500 | Y2Ti3Pb3H30 | 12.441 | 85 | −51463.93648 | −0.013 | 0.0003 |
| Our DFT code | r2scan+rvv10 | 500 | Y2Ti3Pb3H30 | 12.428 | 85 | −51463.93749 | 0.003 | 0.0002 |
| Our DFT code | r2scan+rvv10 | 500 | Y2Ti3Pb3H30 | 12.433 | 85 | −51463.93758 | 0.003 | 0.0001 |
| Our DFT code | r2scan+rvv10 | 500 | Y2Ti3Pb3H30 | 12.591 | 85 | −51463.92335 | −0.316 | 0.0001 |
| Our DFT code | r2scan+rvv10 | 500 | Y2Ti3Pb3H30 | 12.466 | 85 | −51463.93293 | −0.016 | 0.0001 |
| Our DFT code | r2scan+rvv10 | 500 | Y2Ti3Pb3H30 | 12.439 | 85 | −51463.93322 | 0.004 | 0.0002 |
| Our DFT code | r2scan+rvv10 | 500 | Y2Ti3Pb3H30 | 12.431 | 85 | −51463.93330 | 0.005 | 0.0002 |
| Our DFT code | r2scan+rvv10 | 500 | Y2Ti3Pb3H30 | 12.429 | 85 | −51463.93333 | 0.002 | 0.0002 |
| Our DFT code | r2scan+rvv10 | 500 | Y2Ti3Pb3H30 | 12.434 | 85 | −51463.93326 | 0.000 | 0.0003 |
| Our DFT code | r2scan+rvv10 | 500 | Y2Ti3Pb3H30 | 12.435 | 85 | −51463.93320 | −0.000 | 0.0002 |
| Our DFT code | r2scan+rvv10 | 500 | Y2Ti3Pb3H30 | 12.353 | 85 | −51464.10045 | 0.009 | 0.0002 |
| Our DFT code | r2scan+rvv10 | 500 | Y2Ti3Pb3H30 | 12.357 | 85 | −51464.10037 | 0.001 | 0.0004 |
| Our DFT code | r2scan+rvv10 | 500 | Y2Ti3Pb3H30 | 12.513 | 85 | −51463.76047 | −0.001 | 0.0004 |
| Our DFT code | r2scan+rvv10 | 500 | Y2Ti3Pb3H30 | 12.473 | 85 | −51463.85136 | −0.001 | 0.0004 |
| Our DFT code | r2scan+rvv10 | 500 | Y2Ti3Pb3H30 | 12.552 | 85 | −51463.66315 | −0.000 | 0.0006 |
| Our DFT code | r2scan+rvv10 | 500 | Y2Ti3Pb3H30 | 12.527 | 85 | −51463.66181 | −0.002 | 0.0013 |
